# More states and competing phases in DFT: Al2ZnW3O13

DFT here is VASP in r²SCAN+rVV10.

The counts of neighbours here take only the O within 1.2 times a cation's shortest bond, which can leave out W's longest bonds.

WO3, as DFT relaxed it:
P-421m; a 7.557, b 7.557, c 3.878, α 90.0, β 90.0, γ 90.0
W 4e 0.269 0.769 0.058
O 4e 0.256 0.756 0.512
O 8f 0.494 0.249 0.005
W has 5 O at 1.77–2.01 Å, not counting any longer bonds.

The relaxation of WO3 on the coarser k-mesh, printed by the script:
step   energy/eV  volume/Å³  force/(eV/Å)  pressure/GPa  cycles
   1  -318.88409    222.031        0.3128         0.223       9
   2   -318.8959    221.652        0.0755         0.075      12
   3  -318.89767    221.468        0.0558         0.007      10
   4  -318.89837    221.462        0.0394        -0.024      12
   5  -318.89854    221.494        0.0081        -0.005      12

VASP's OSZICAR for WO3, on the final 6×3×3 k-mesh:
       N       E                     dE             d eps       ncg     rms          rms(c)
DAV:   1    -0.319089435163E+03   -0.31909E+03   -0.41593E+00  2680   0.159E+01    0.834E+01
DAV:   2    -0.318902283512E+03    0.18715E+00   -0.40707E-01  3272   0.517E+00    0.479E+01
DAV:   3    -0.318952587562E+03   -0.50304E-01   -0.24017E-01  3216   0.409E+00    0.906E+00
DAV:   4    -0.318898188444E+03    0.54399E-01   -0.85062E-02  3200   0.240E+00    0.391E-01
DAV:   5    -0.318899540311E+03   -0.13519E-02   -0.83273E-03  2880   0.515E-01    0.466E-01
DAV:   6    -0.318899574009E+03   -0.33699E-04   -0.57886E-04  3288   0.155E-01    0.178E-01
DAV:   7    -0.318899562992E+03    0.11018E-04   -0.23765E-05  2720   0.478E-02    0.132E-01
DAV:   8    -0.318899556706E+03    0.62855E-05   -0.33105E-06  1576   0.207E-02    0.332E-02
DAV:   9    -0.318899554298E+03    0.24085E-05   -0.25905E-06  1440   0.126E-02
   1 F= -.31889955E+03 E0= -.31889955E+03  d E =-.235989E-26

AlWO4, as DFT relaxed it:
C2/m; a 9.092, b 5.712, c 4.550, α 90.0, β 92.3, γ 90.0
Al 4i 0.240 0.500 0.511
W 4g 0.000 0.228 0.000
O 4i 0.902 0.500 0.200
O 4i 0.615 0.500 0.777
O 8j 0.850 0.754 0.698
Al has 6 O at 1.88–1.91 Å; W has 6 O at 1.90–2.02 Å; W–W contacts of 2.61 Å.

The relaxation of AlWO4 on the coarser k-mesh, printed by the script:
step   energy/eV  volume/Å³  force/(eV/Å)  pressure/GPa  cycles
   1  -198.94954    118.975        0.1381        -2.042       9
   2  -198.95945    117.945        0.2437         0.302      10
   3  -198.95919     117.92        0.2047         0.239      10
   4  -198.96122    118.051        0.0061        -0.005      14

VASP's OSZICAR for AlWO4, on the final 5×5×5 k-mesh:
       N       E                     dE             d eps       ncg     rms          rms(c)
DAV:   1    -0.199149159872E+03   -0.19915E+03   -0.29656E+00  5782   0.156E+01    0.553E+01
DAV:   2    -0.198959166079E+03    0.18999E+00   -0.39423E-01  7176   0.648E+00    0.309E+01
DAV:   3    -0.198981421417E+03   -0.22255E-01   -0.88881E-02  6924   0.378E+00    0.806E+00
DAV:   4    -0.198960768561E+03    0.20653E-01   -0.27988E-02  7016   0.198E+00    0.483E-01
DAV:   5    -0.198961533872E+03   -0.76531E-03   -0.53241E-03  6324   0.455E-01    0.404E-01
DAV:   6    -0.198961567360E+03   -0.33488E-04   -0.29480E-04  6968   0.176E-01    0.188E-01
DAV:   7    -0.198961608199E+03   -0.40839E-04   -0.56150E-05  6522   0.561E-02    0.197E-01
DAV:   8    -0.198961597315E+03    0.10884E-04   -0.74230E-06  4272   0.471E-02    0.627E-02
DAV:   9    -0.198961600839E+03   -0.35239E-05   -0.36551E-06  3430   0.178E-02
   1 F= -.19896160E+03 E0= -.19896160E+03  d E =-.155432E-12

W8O23, as DFT relaxed it:
P2/c; a 13.658, b 3.814, c 17.206, α 90.0, β 106.4, γ 90.0
W 4g 0.056 0.547 0.098
W 4g 0.183 0.457 0.421
W 4g 0.315 0.526 0.255
W 4g 0.435 0.477 0.083
O 4g 0.240 0.494 0.339
O 4g 0.300 0.503 0.006
O 4g 0.372 0.500 0.171
O 4g 0.436 0.503 0.336
O 4g 0.433 0.995 0.083
O 2b 0.500 0.500 0.000
O 4g 0.176 0.491 0.674
O 4g 0.089 0.500 0.996
O 4g 0.042 0.497 0.847
O 4g 0.308 0.994 0.755
O 4g 0.176 0.013 0.924
O 4g 0.053 0.985 0.592
W has 5 or 6 O at 1.79–2.08 Å, not counting any longer bonds.

The relaxation of W8O23 on the coarser k-mesh, printed by the script:
step    energy/eV  volume/Å³  force/(eV/Å)  pressure/GPa  cycles
   1   -1259.7027    863.214        0.4025         0.259       9
   2  -1259.73689    862.042        0.7999         0.151      12
   3   -1259.7332    857.134        0.3526         0.062      12
   4  -1259.81749    859.957          0.19         -0.09      14
   5  -1259.71635     857.76        0.5083        -0.194      12
   6  -1259.85042    859.125         0.046         0.127      11
   7  -1259.85137    859.643         0.023         0.013      14

VASP's OSZICAR for W8O23, on the final 9×3×2 k-mesh:
       N       E                     dE             d eps       ncg     rms          rms(c)
DAV:   1    -0.125992134216E+04   -0.12599E+04   -0.16904E+01 16600   0.173E+01    0.161E+02
DAV:   2    -0.125966291744E+04    0.25842E+00   -0.72250E-01 19620   0.441E+00    0.972E+01
DAV:   3    -0.125974357712E+04   -0.80660E-01   -0.39752E-01 18800   0.256E+00    0.831E+00
DAV:   4    -0.125966477847E+04    0.78799E-01   -0.14431E-01 19380   0.161E+00    0.113E+00
DAV:   5    -0.125966778590E+04   -0.30074E-02   -0.22440E-02 18540   0.509E-01    0.857E-01
DAV:   6    -0.125966776428E+04    0.21614E-04   -0.15327E-03 18760   0.153E-01    0.576E-01
DAV:   7    -0.125966768299E+04    0.81299E-04   -0.20083E-04 17710   0.794E-02    0.203E-01
DAV:   8    -0.125966764785E+04    0.35138E-04   -0.58522E-05 11600   0.357E-02    0.136E-01
DAV:   9    -0.125966764681E+04    0.10379E-05   -0.18453E-05  8240   0.210E-02
   1 F= -.12596676E+04 E0= -.12596239E+04  d E =-.874566E-01

W17O47, as DFT relaxed it:
P2/m; a 12.306, b 3.784, c 18.826, α 90.0, β 102.6, γ 90.0
W 2m 0.031 0.000 0.355
W 2m 0.196 0.000 0.211
W 2m 0.499 0.000 0.306
W 2m 0.283 0.000 0.034
W 2m 0.579 0.000 0.124
W 2m 0.782 0.000 0.460
W 2m 0.759 0.000 0.285
W 2m 0.891 0.000 0.149
W 1g 0.500 0.000 0.500
O 2n 0.024 0.500 0.358
O 2n 0.197 0.500 0.215
O 2n 0.506 0.500 0.305
O 2n 0.283 0.500 0.033
O 2n 0.584 0.500 0.129
O 2n 0.785 0.500 0.457
O 2n 0.759 0.500 0.284
O 2n 0.887 0.500 0.152
O 1h 0.500 0.500 0.500
O 2m 0.105 0.000 0.456
O 2m 0.342 0.000 0.500
O 2m 0.468 0.000 0.397
O 2m 0.356 0.000 0.254
O 2m 0.141 0.000 0.306
O 2m 0.593 0.000 0.234
O 2m 0.671 0.000 0.361
O 2m 0.872 0.000 0.382
O 2m 0.913 0.000 0.264
O 2m 0.744 0.000 0.177
O 2m 0.428 0.000 0.102
O 2m 0.620 0.000 0.038
O 2m 0.042 0.000 0.165
O 2m 0.221 0.000 0.116
O 2m 0.161 0.000 0.950
W has 6 or 7 O at 1.80–2.14 Å.

The relaxation of W17O47 on the coarser k-mesh, printed by the script:
step    energy/eV  volume/Å³  force/(eV/Å)  pressure/GPa  cycles
   1  -1322.77438    863.165        0.3876        -0.398      33
   2   -1323.0216    857.986         0.513        -0.501      16
   3  -1322.23756    852.432        2.7816         0.408      14
   4  -1322.91498    855.535        1.3222         0.149      16
   5  -1322.99379     854.58        1.0346         0.417      16
   6  -1323.02285    855.487        0.9647         0.088      14
   7  -1323.04237    854.118        0.3677         0.349      14
   8  -1323.09397    855.725        0.2664        -0.056      15
   9  -1323.08809    855.613        0.2561         0.027      15
  10  -1323.10035    855.613        0.0603         -0.01      15
  11  -1323.10058    855.457        0.0551        -0.014      16
  12  -1323.10121    855.445        0.0089         0.039      17
  13  -1323.38327    855.445        0.4475        -0.135      20
  14  -1323.32416     854.27        1.2927         0.213      13
  15  -1323.36438     855.66        0.6539         0.075      14
  16  -1322.98309    855.901         2.252          0.44      13
  17  -1323.31237    854.531        0.9787         0.188      13
  18  -1323.34234     855.52        0.6173          0.13      14
  19  -1323.42337    855.907         0.243        -0.036      14
  20   -1323.4298    855.469        0.1137        -0.011      15
  21  -1323.43117    855.455        0.0328        -0.016      13

VASP's OSZICAR for W17O47, on the final 9×3×2 k-mesh:
       N       E                     dE             d eps       ncg     rms          rms(c)
DAV:   1    -0.132973041859E+04   -0.13297E+04   -0.41566E+01 18230   0.258E+01    0.129E+02
DAV:   2    -0.133378889046E+04   -0.40585E+01   -0.78078E+01 21880   0.329E+01    0.913E+01
DAV:   3    -0.135415623034E+04   -0.20367E+02   -0.72440E+01 22010   0.416E+01    0.528E+01
DAV:   4    -0.134275326654E+04    0.11403E+02   -0.35156E+02 22460   0.472E+01    0.263E+01
DAV:   5    -0.132998144544E+04    0.12772E+02   -0.31548E+01 20010   0.170E+01    0.251E+01
DAV:   6    -0.132737588755E+04    0.26056E+01   -0.43636E+00 19940   0.648E+00    0.180E+01
DAV:   7    -0.132571646508E+04    0.16594E+01   -0.12600E+00 21300   0.399E+00    0.111E+01
DAV:   8    -0.132426011604E+04    0.14563E+01   -0.14584E+00 20880   0.421E+00    0.725E+00
DAV:   9    -0.132375268203E+04    0.50743E+00   -0.86332E-01 20400   0.333E+00    0.484E+00
DAV:  10    -0.132363974518E+04    0.11294E+00   -0.26717E-01 19370   0.148E+00    0.336E+00
DAV:  11    -0.132358360357E+04    0.56142E-01   -0.53255E-02 19160   0.607E-01    0.242E+00
DAV:  12    -0.132350819219E+04    0.75411E-01   -0.65990E-02 21360   0.112E+00    0.181E+00
DAV:  13    -0.132347121454E+04    0.36978E-01   -0.86249E-02 21330   0.993E-01    0.133E+00
DAV:  14    -0.132347158660E+04   -0.37206E-03   -0.20518E-02 19260   0.385E-01    0.115E+00
DAV:  15    -0.132346491913E+04    0.66675E-02   -0.13339E-02 21530   0.368E-01    0.728E-01
DAV:  16    -0.132346554858E+04   -0.62945E-03   -0.25551E-03 18670   0.194E-01    0.562E-01
DAV:  17    -0.132346453683E+04    0.10117E-02   -0.39578E-03 21110   0.200E-01    0.322E-01
DAV:  18    -0.132346451667E+04    0.20162E-04   -0.57940E-04 18740   0.101E-01    0.271E-01
DAV:  19    -0.132346451523E+04    0.14429E-05   -0.72976E-05 10670   0.281E-02
   1 F= -.13234645E+04 E0= -.13234311E+04  d E =-.668860E-01

Al2O3, as DFT relaxed it:
R-3c; a 4.750, b 4.750, c 12.962, α 90.0, β 90.0, γ 120.0
Al 12c 0.667 0.333 0.481
O 18e 0.694 0.000 0.250
Al has 6 O at 1.85–1.96 Å.

The relaxation of Al2O3 on the coarser k-mesh, printed by the script:
step  energy/eV  volume/Å³  force/(eV/Å)  pressure/GPa  cycles
   1  -95.09897     85.139        0.0193        -2.192       9
   2  -95.10405     84.405        0.0027         0.053      11

VASP's OSZICAR for Al2O3, on the final 6×6×5 k-mesh:
       N       E                     dE             d eps       ncg     rms          rms(c)
DAV:   1    -0.951247590285E+02   -0.95125E+02   -0.14005E+00  5808   0.100E+01    0.204E+00
DAV:   2    -0.951063891540E+02    0.18370E-01   -0.93518E-02  7480   0.313E+00    0.209E+00
DAV:   3    -0.951045812356E+02    0.18079E-02   -0.14367E-02  7432   0.846E-01    0.112E+00
DAV:   4    -0.951053609927E+02   -0.77976E-03   -0.23137E-03  7168   0.654E-01    0.397E-01
DAV:   5    -0.951053893801E+02   -0.28387E-04   -0.86009E-04  7304   0.222E-01    0.288E-02
DAV:   6    -0.951053869635E+02    0.24166E-05   -0.63344E-05  7064   0.652E-02    0.154E-02
DAV:   7    -0.951054035488E+02   -0.16585E-04   -0.38110E-06  4368   0.321E-02    0.755E-03
DAV:   8    -0.951053987985E+02    0.47503E-05   -0.28282E-06  3520   0.109E-02    0.133E-03
DAV:   9    -0.951053988915E+02   -0.93028E-07   -0.26636E-07  3520   0.839E-03
   1 F= -.95105399E+02 E0= -.95105399E+02  d E =-.128603E-16
